# Local structure and the atoms' vibrations: GdTlSnS4, polymorph S16

The nominal charges in GdTlSnS4 are Gd +3, Tl +1, Sn +4 and S -2.

Local structure and the atoms' vibrations of polymorph S16: near contacts, from the learned potential's harmonic phonons
| Pair | Contacts in the primitive cell | Mean length (Å) | Static variance (Å²) | Thermal σ² at 20 K (Å²) | At 300 K | Range of lengths (Å) | Range of σ² at 300 K |
| --- | --- | --- | --- | --- | --- | --- | --- |
| Sn–S | 20 | 2.486 | 0.0059 | 0.0023 | 0.0043 | 2.367 to 2.568 | 0.0027 to 0.0054 |
| Gd–S | 32 | 2.873 | 0.0101 | 0.0032 | 0.0085 | 2.778 to 3.164 | 0.0062 to 0.0210 |
| Tl–S from 3.02 Å | 22 | 3.177 | 0.0129 | 0.0049 | 0.0254 | 3.020 to 3.346 | 0.0161 to 0.0315 |
| Tl–S from 3.74 Å | 2 | 3.738 | 0.0000 | 0.0054 | 0.0391 | 3.738 to 3.738 | 0.0391 to 0.0391 |
| Tl–S from 4.07 Å | 4 | 4.073 | 0.0000 | 0.0085 | 0.0670 | 4.073 to 4.073 | 0.0670 to 0.0670 |
| Tl–Tl from 3.66 Å | 6 | 3.741 | 0.0031 | 0.0041 | 0.0372 | 3.662 to 3.781 | 0.0360 to 0.0393 |
| Tl–Tl from 4.34 Å | 2 | 4.340 | 0.0000 | 0.0046 | 0.0443 | 4.340 to 4.340 | 0.0443 to 0.0443 |

The atoms' vibrations in S16, where β is the reduced partition function ratio for a nominal isotope one unit heavier than the element's mean mass
| Element | Kinetic energy at 300 K (meV) | Mean force constant (N/m) | 1000 ln β per mass unit at 300 K | At 600 K |
| --- | --- | --- | --- | --- |
| S | 43.25 | 117 | 5.24 | 1.34 |
| Sn | 40.94 | 210 | 0.70 | 0.18 |
| Gd | 39.90 | 141 | 0.27 | 0.07 |
| Tl | 38.96 | 30 | 0.03 | 0.01 |

Limits and warnings
The motion is harmonic, so the peaks are symmetric. These values have no error bar of their own.
For these phonons DFT's structure of S16 was relaxed afresh in the learned potential, which changed it by −1.6% in volume and up to 1.72 Å in an atom's place. The phonons are those of the result, which can differ from the search's structure too.
The potential has no spins, so magnetic order, its heat capacity and its coupling to the lattice are left out.
For Tl in S16 41% of the rms force isn't harmonic at 300 K, so that element's motion is rough from there.
No separate long-range electric term is added to the phonons, so the splitting of longitudinal from transverse optical modes is missing at Γ and rough near it.
Neutrons are strongly absorbed by natural Gd, and that absorption is left out.

Wall time and hardware
The phonons, the pair distributions and the neutron spectra together, in the learned potential, for S16 (28 atoms in the cell): 23 s on one H100 and 20 CPU cores, both shared with up to five other calculations.


Relaxed in the learned potential, S16 has the same structure as S1 and S2, with no atom over 0.01 Å from its counterpart. So these
  values are that one structure's, and can't tell those polymorphs apart.